# A search for the whole electrode reaction for F1-1: KRbAgSn3F9

Its self-consistent runs, the preliminary ones and those for corrections included. Energies and band edges depend on the cutoff and k-points, and different programs and functionals share no zero
| Program | Functional | Cutoff (eV) | Cell | Å³/atom | k-points | Energy (eV) | Pressure (GPa) | Largest force (eV/Å) |
| --- | --- | --- | --- | --- | --- | --- | --- | --- |
| VASP | r2scan+rvv10 (spin) | 500 | Sn8F16 | 18.086 | 6 | −297.78426 |  | 0.1090 |
| VASP | r2scan+rvv10 | 600 | Sn8F16 | 16.644 | 6 | −297.94433 | 0.050 | 0.0166 |
| VASP | r2scan+rvv10 | 600 | Sn8F16 | 16.644 | 20 | −297.94748 | 0.074 | 0.0172 |
| VASP | r2scan+rvv10 (spin) | 500 | K6Sn12F30 | 18.760 | 6 | −551.45131 |  | 0.1318 |
| VASP | r2scan+rvv10 | 600 | K6Sn12F30 | 17.884 | 3 | −551.68063 | −0.007 | 0.0379 |
| VASP | r2scan+rvv10 | 600 | K6Sn12F30 | 17.884 | 14 | −551.68095 | 0.012 | 0.0380 |
| VASP | r2scan+rvv10 (spin) | 500 | Rb2Sn1F6 | 16.778 | 10 | −100.25973 |  | 0.0145 |
| VASP | r2scan+rvv10 | 600 | Rb2Sn1F6 | 16.288 | 10 | −100.26470 | 0.036 | 0.0034 |
| VASP | r2scan+rvv10 | 600 | Rb2Sn1F6 | 16.288 | 26 | −100.26625 | 0.010 | 0.0045 |
| VASP | r2scan+rvv10 (spin) | 500 | Li16Ag10 | 16.644 | 4 | −255.78472 |  | 0.0268 |
| VASP | r2scan+rvv10 | 600 | Li16Ag10 | 16.288 | 4 | −256.07213 | 0.004 | 0.0158 |
| VASP | r2scan+rvv10 (spin) | 500 | Li16Ag10 | 16.288 | 8 | −255.66949 |  | 0.0608 |
| VASP | r2scan+rvv10 | 500 | Li16Ag10 | 16.288 | 8 | −255.66948 |  | 0.0631 |
| VASP | r2scan+rvv10 | 600 | Li16Ag10 | 16.288 | 10 | −255.95654 | 0.004 | 0.0564 |
| VASP | r2scan+rvv10 (spin) | 500 | Li1F1 | 8.176 | 20 | −13.27824 |  | 0.0000 |
| VASP | r2scan+rvv10 | 600 | Li1F1 | 7.865 | 16 | −13.28396 | 0.098 | 0.0000 |
| VASP | r2scan+rvv10 | 600 | Li1F1 | 7.865 | 56 | −13.28395 | −0.220 | 0.0000 |
| VASP | r2scan+rvv10 (spin) | 500 | Li30Sn8 | 18.597 | 3 | −331.44026 |  | 0.0496 |
| VASP | r2scan+rvv10 | 600 | Li30Sn8 | 18.611 | 4 | −331.71200 | 0.066 | 0.0054 |
| VASP | r2scan+rvv10 | 600 | Li30Sn8 | 18.611 | 8 | −331.67469 | −0.028 | 0.0121 |
| VASP | r2scan+rvv10 (spin) | 500 | Li3Ag1 | 16.414 | 8 | −31.29044 |  | 0.0000 |
| VASP | r2scan+rvv10 | 600 | Li3Ag1 | 16.473 | 10 | −31.33049 | 0.012 | 0.0000 |
| VASP | r2scan+rvv10 | 600 | Li3Ag1 | 16.473 | 72 | −31.31293 | −0.032 | 0.0000 |
| VASP | r2scan+rvv10 (spin) | 500 | Li14Sn4 | 17.565 | 8 | −161.37037 |  | 0.0787 |
| VASP | r2scan+rvv10 | 600 | Li14Sn4 | 17.580 | 11 | −161.52175 | 0.008 | 0.0247 |
| VASP | r2scan+rvv10 | 600 | Li14Sn4 | 17.580 | 33 | −161.52746 | −0.130 | 0.0591 |
| VASP | r2scan+rvv10 (spin) | 500 | K1 | 78.046 | 8 | −8.09404 |  | 0.0000 |
| VASP | r2scan+rvv10 (spin) | 600 | K1 | 74.978 | 16 | −8.14688 | 0.006 | 0.0000 |
| VASP | r2scan+rvv10 (spin) | 600 | K1 | 75.106 | 16 | −8.14689 | 0.002 | 0.0000 |
| VASP | r2scan+rvv10 | 600 | K1 | 74.978 | 56 | −8.15328 | −0.002 | 0.0000 |
| VASP | r2scan+rvv10 (spin) | 500 | Rb1 | 95.681 | 12 | −15.84142 |  | 0.0000 |
| VASP | r2scan+rvv10 | 600 | Rb1 | 92.631 | 27 | −15.85300 | 0.000 | 0.0000 |
| VASP | r2scan+rvv10 | 600 | Rb1 | 92.631 | 126 | −15.86343 | −0.000 | 0.0000 |
